# A comparison of methods: Cs8Sr2Mn2HgPb3Br24 (part 1 of 2)

The nominal charges in Cs8Sr2Mn2HgPb3Br24 are Cs +1, Sr +2, Mn +2, Hg +2, Pb +2 and Br -1.

VASP's OUTCAR for polymorph F2, relaxed in r2SCAN+D3(BJ)
  FREE ENERGIE OF THE ION-ELECTRON SYSTEM (eV)
  ---------------------------------------------------
  free  energy   TOTEN  =      -893.08957762 eV
  energy  without entropy=     -893.08957762  energy(sigma->0) =     -893.08957762
 Edisp (eV)   -4.19290
  in kB      -1.34252    -0.72044    -1.02440     0.00289     0.40218    -0.01368
  external pressure =       -1.03 kB  Pullay stress =        0.00 kB
 VOLUME and BASIS-vectors are now :
 -----------------------------------------------------------------------------
  energy-cutoff  :      600.00
  volume of cell :     1476.46
      direct lattice vectors                 reciprocal lattice vectors
     8.018288100  0.002338518 -0.001305994     0.124714905 -0.000045775 -0.000050914
     0.005134726 14.001960098 -0.010944774    -0.000025091  0.071398100 -0.026202918
     0.007138103  4.824929962 13.147033957     0.000012368  0.000059434  0.076040965
  length of vectors
     8.018288547 14.001965317 14.004445792     0.124714924  0.076054469  0.076040989

VASP's OUTCAR for polymorph F2, relaxed in r2SCAN+D4
  FREE ENERGIE OF THE ION-ELECTRON SYSTEM (eV)
  ---------------------------------------------------
  free  energy   TOTEN  =      -891.78002722 eV
  energy  without entropy=     -891.78002722  energy(sigma->0) =     -891.78002722
  Edisp (eV):   -2.86090
  in kB      -1.30273    -0.69234    -0.98931     0.00339     0.39316    -0.01329
  external pressure =       -0.99 kB  Pullay stress =        0.00 kB
 VOLUME and BASIS-vectors are now :
 -----------------------------------------------------------------------------
  energy-cutoff  :      600.00
  volume of cell :     1486.87
      direct lattice vectors                 reciprocal lattice vectors
     8.039623322  0.002148805 -0.001377469     0.124383940 -0.000042677 -0.000049761
     0.004806079 14.029652035 -0.019034189    -0.000023513  0.071242204 -0.026099354
     0.006927267  4.826891842 13.175737925     0.000012970  0.000102915  0.075859368
  length of vectors
     8.039623728 14.029665770 14.032070507     0.124383957  0.075872449  0.075859439

VASP's OUTCAR for polymorph F3, relaxed in r2SCAN+D3(BJ)
  FREE ENERGIE OF THE ION-ELECTRON SYSTEM (eV)
  ---------------------------------------------------
  free  energy   TOTEN  =      -893.32042805 eV
  energy  without entropy=     -893.32042805  energy(sigma->0) =     -893.32042805
 Edisp (eV)   -4.50973
  in kB      -0.76956    -0.74967    -0.74482    -0.00766     0.05458    -0.00766
  external pressure =       -0.75 kB  Pullay stress =        0.00 kB
 VOLUME and BASIS-vectors are now :
 -----------------------------------------------------------------------------
  energy-cutoff  :      600.00
  volume of cell :     1436.97
      direct lattice vectors                 reciprocal lattice vectors
     8.974615426 -0.000964812 -0.002058924     0.111420061 -0.051288175  0.000815815
     4.472566563  9.716469092  0.007756492     0.000010635  0.102914642 -0.001870088
     0.017177743  0.299427900 16.478209577     0.000013917 -0.000054852  0.060687187
  length of vectors
     8.974615714 10.696433211 16.480938778     0.122660395  0.102931632  0.060687213

VASP's OUTCAR for polymorph F3, relaxed in r2SCAN+D4
  FREE ENERGIE OF THE ION-ELECTRON SYSTEM (eV)
  ---------------------------------------------------
  free  energy   TOTEN  =      -891.82884869 eV
  energy  without entropy=     -891.82884869  energy(sigma->0) =     -891.82884869
  Edisp (eV):   -2.98631
  in kB      -0.81581    -0.66552    -0.76493     0.02063     0.02562     0.01018
  external pressure =       -0.75 kB  Pullay stress =        0.00 kB
 VOLUME and BASIS-vectors are now :
 -----------------------------------------------------------------------------
  energy-cutoff  :      600.00
  volume of cell :     1449.87
      direct lattice vectors                 reciprocal lattice vectors
     9.004794523 -0.001456689  0.001423809     0.111043545 -0.051171719  0.000806983
     4.487078830  9.737302235  0.016540259     0.000016919  0.102693345 -0.001937884
     0.023622894  0.312017521 16.534797881    -0.000009579 -0.000098321  0.060480383
  length of vectors
     9.004794753 10.721436696 16.537758431     0.122269640  0.102711629  0.060480463

VASP's OUTCAR for polymorph S242, relaxed in r2SCAN+D4
  FREE ENERGIE OF THE ION-ELECTRON SYSTEM (eV)
  ---------------------------------------------------
  free  energy   TOTEN  =      -891.57092072 eV
  energy  without entropy=     -891.57092072  energy(sigma->0) =     -891.57092072
  Edisp (eV):   -2.87994
  in kB      -0.68195    -0.67500    -0.64087    -0.01369    -0.02258     0.02527
  external pressure =       -0.67 kB  Pullay stress =        0.00 kB
 VOLUME and BASIS-vectors are now :
 -----------------------------------------------------------------------------
  energy-cutoff  :      600.00
  volume of cell :     1480.16
      direct lattice vectors                 reciprocal lattice vectors
    11.254969548  0.010549870  0.002170691     0.088849900 -0.000252896 -0.000118146
     0.032685776 11.478195987  0.011290705    -0.000081523  0.087122656 -0.000731650
     0.015509460  0.096234907 11.457635060    -0.000016753 -0.000085805  0.087278789
  length of vectors
    11.254974702 11.478248079 11.458049697     0.088850339  0.087125767  0.087278833

VASP's OUTCAR for polymorph S594, relaxed in r2SCAN+D3(BJ)
  FREE ENERGIE OF THE ION-ELECTRON SYSTEM (eV)
  ---------------------------------------------------
  free  energy   TOTEN  =      -892.66314518 eV
  energy  without entropy=     -892.66314518  energy(sigma->0) =     -892.66314518
 Edisp (eV)   -4.19877
  in kB      -3.36594    -3.84379    -3.68835    -0.00586     0.13491     0.02811
  external pressure =       -3.63 kB  Pullay stress =        0.00 kB
 VOLUME and BASIS-vectors are now :
 -----------------------------------------------------------------------------
  energy-cutoff  :      600.00
  volume of cell :     1519.70
      direct lattice vectors                 reciprocal lattice vectors
    11.820768405  0.002185742 -0.000236100     0.084604209 -0.044401336 -0.043587150
     5.908221669 11.248002914  0.009958515    -0.000016446  0.088913544 -0.000264405
     5.907425842  0.035084732 11.430783621     0.000001762 -0.000078379  0.087482396
  length of vectors
    11.820768609 12.705304090 12.867079125     0.105019953  0.088913938  0.087482431

VASP's OUTCAR for polymorph S594, relaxed in r2SCAN+D4
  FREE ENERGIE OF THE ION-ELECTRON SYSTEM (eV)
  ---------------------------------------------------
  free  energy   TOTEN  =      -891.27846287 eV
  energy  without entropy=     -891.27846287  energy(sigma->0) =     -891.27846287
  Edisp (eV):   -2.82770
  in kB      -0.59543    -0.73180    -0.62858     0.05525     0.01977     0.01223
  external pressure =       -0.65 kB  Pullay stress =        0.00 kB
 VOLUME and BASIS-vectors are now :
 -----------------------------------------------------------------------------
  energy-cutoff  :      600.00
  volume of cell :     1507.95
      direct lattice vectors                 reciprocal lattice vectors
    11.810566948  0.004746390  0.010954136     0.084728450 -0.044434490 -0.043830644
     5.899738491 11.231175188  0.018803105    -0.000035508  0.089057039 -0.000304266
     5.906542324  0.041221699 11.376070804    -0.000081527 -0.000104413  0.087946521
  length of vectors
    11.810572982 12.686471690 12.818109392     0.105235258  0.089057566  0.087946621

VASP's OUTCAR for polymorph S594, relaxed in r2SCAN+rVV10
  FREE ENERGIE OF THE ION-ELECTRON SYSTEM (eV)
  ---------------------------------------------------
  free  energy   TOTEN  =      -876.43016910 eV
  energy  without entropy=     -876.43016910  energy(sigma->0) =     -876.43016910
  in kB      -0.69377    -0.82417    -0.76238     0.02076     0.00085    -0.01595
  external pressure =       -0.76 kB  Pullay stress =        0.00 kB
 VOLUME and BASIS-vectors are now :
 -----------------------------------------------------------------------------
  energy-cutoff  :      600.00
  volume of cell :     1483.39
      direct lattice vectors                 reciprocal lattice vectors
    11.763785662  0.001558401 -0.006359495     0.084988581 -0.044761623 -0.044391006
     5.882986142 11.185227203 -0.015369672    -0.000011714  0.089410130  0.000241130
     5.871589607 -0.029628282 11.271298606     0.000047936  0.000096665  0.088696204
  length of vectors
    11.763787484 12.638001019 12.708997388     0.105816932  0.089410456  0.088696270

VASP's OUTCAR for polymorph S369, relaxed in r2SCAN+D3(BJ)
  FREE ENERGIE OF THE ION-ELECTRON SYSTEM (eV)
  ---------------------------------------------------
  free  energy   TOTEN  =      -892.84181775 eV
  energy  without entropy=     -892.84181775  energy(sigma->0) =     -892.84181775
 Edisp (eV)   -4.25320
  in kB       0.48244     0.12354     0.51670     0.00000     0.00000     0.00421
  external pressure =        0.37 kB  Pullay stress =        0.00 kB
 VOLUME and BASIS-vectors are now :
 -----------------------------------------------------------------------------
  energy-cutoff  :      600.00
  volume of cell :     1501.40
      direct lattice vectors                 reciprocal lattice vectors
     0.000000000 -7.974536822  0.000000000     0.000000000 -0.125399133  0.000000000
   -13.619715136  0.000000000 -0.026213154    -0.073379471  0.000000000 -0.022603520
     4.255651513  0.000000000-13.815435073     0.000139229  0.000000000 -0.072339922
  length of vectors
     7.974536822 13.619740361 14.456030439     0.125399133  0.076781937  0.072340056

VASP's OUTCAR for polymorph S369, relaxed in r2SCAN+D4
  FREE ENERGIE OF THE ION-ELECTRON SYSTEM (eV)
  ---------------------------------------------------
  free  energy   TOTEN  =      -891.44453376 eV
  energy  without entropy=     -891.44453376  energy(sigma->0) =     -891.44453376
  Edisp (eV):   -2.79310
  in kB      -1.41531    -1.79155    -1.55867     0.00000     0.00000     0.05825
  external pressure =       -1.59 kB  Pullay stress =        0.00 kB
 VOLUME and BASIS-vectors are now :
 -----------------------------------------------------------------------------
  energy-cutoff  :      600.00
  volume of cell :     1527.61
      direct lattice vectors                 reciprocal lattice vectors
     0.000000000 -8.026052965  0.000000000     0.000000000 -0.124594244  0.000000000
   -13.705718424  0.000000000 -0.051594984    -0.072878054  0.000000000 -0.022364766
     4.256729887  0.000000000-13.871023149     0.000271079  0.000000000 -0.072009547
  length of vectors
     8.026052965 13.705815538 14.509480781     0.124594244  0.076232497  0.072010057

VASP's OUTCAR for polymorph S369, relaxed in r2SCAN+rVV10
  FREE ENERGIE OF THE ION-ELECTRON SYSTEM (eV)
  ---------------------------------------------------
  free  energy   TOTEN  =      -876.60160004 eV
  energy  without entropy=     -876.60160004  energy(sigma->0) =     -876.60160004
  in kB      -0.64771    -1.19631    -0.75192     0.00000     0.00000     0.07775
  external pressure =       -0.87 kB  Pullay stress =        0.00 kB
 VOLUME and BASIS-vectors are now :
 -----------------------------------------------------------------------------
  energy-cutoff  :      600.00
  volume of cell :     1488.34
      direct lattice vectors                 reciprocal lattice vectors
     0.000000000 -7.942905401  0.000000000     0.000000000 -0.125898516  0.000000000
   -13.534355862 -0.000000000 -0.033844010    -0.073828789 -0.000000000 -0.022896003
     4.290245737  0.000000000-13.834014700     0.000180617  0.000000000 -0.072229583
  length of vectors
     7.942905401 13.534398177 14.483997072     0.125898516  0.077297588  0.072229808

VASP's OUTCAR for polymorph S446, relaxed in r2SCAN+D3(BJ)
  FREE ENERGIE OF THE ION-ELECTRON SYSTEM (eV)
  ---------------------------------------------------
  free  energy   TOTEN  =      -892.76016384 eV
  energy  without entropy=     -892.76016384  energy(sigma->0) =     -892.76016384
 Edisp (eV)   -4.25159
  in kB      -0.71396    -0.86663    -0.79737     0.00913     0.01250     0.00540
  external pressure =       -0.79 kB  Pullay stress =        0.00 kB
 VOLUME and BASIS-vectors are now :
 -----------------------------------------------------------------------------
  energy-cutoff  :      600.00
  volume of cell :     1480.17
      direct lattice vectors                 reciprocal lattice vectors
    11.396971942  0.004769797 -0.002406135     0.087751576  0.000617366  0.043718508
    -0.077528336 11.435729659 -0.005873866    -0.000027565  0.087467039  0.042825162
    -5.620932199 -5.564228253 11.360882320     0.000018571  0.000045353  0.088052733
  length of vectors
    11.396973195 11.435993965 13.842874049     0.098040951  0.097388286  0.088052747

VASP's OUTCAR for polymorph S446, relaxed in r2SCAN+D4
  FREE ENERGIE OF THE ION-ELECTRON SYSTEM (eV)
  ---------------------------------------------------
  free  energy   TOTEN  =      -891.39533049 eV
  energy  without entropy=     -891.39533049  energy(sigma->0) =     -891.39533049
  Edisp (eV):   -2.85788
  in kB      -0.75753    -0.88732    -0.84908     0.01340     0.00627     0.00174
  external pressure =       -0.83 kB  Pullay stress =        0.00 kB
 VOLUME and BASIS-vectors are now :
 -----------------------------------------------------------------------------
  energy-cutoff  :      600.00
  volume of cell :     1492.11
      direct lattice vectors                 reciprocal lattice vectors
    11.424572217  0.007910522 -0.006508242     0.087555065  0.000612867  0.043638905
    -0.074577280 11.470821534 -0.011468386    -0.000036034  0.087220230  0.042758811
    -5.640154775 -5.588428030 11.394627782     0.000049972  0.000088135  0.087828616
  length of vectors
    11.424576809 11.471069696 13.888103399     0.097829541  0.097137458  0.087828674

VASP's OUTCAR for polymorph S446, relaxed in r2SCAN+rVV10
  FREE ENERGIE OF THE ION-ELECTRON SYSTEM (eV)
  ---------------------------------------------------
  free  energy   TOTEN  =      -876.58066839 eV
  energy  without entropy=     -876.58066839  energy(sigma->0) =     -876.58066839
  in kB      -0.66685    -0.87215    -0.91728     0.01226    -0.03592    -0.02582
  external pressure =       -0.82 kB  Pullay stress =        0.00 kB
 VOLUME and BASIS-vectors are now :
 -----------------------------------------------------------------------------
  energy-cutoff  :      600.00
  volume of cell :     1470.18
      direct lattice vectors                 reciprocal lattice vectors
    11.369190361 -0.053145334  0.001583435     0.087964203  0.000234861 -0.043756835
    -0.028803823 11.404579200  0.003308995     0.000415907  0.087697552 -0.042822680
     5.626823169  5.511199885 11.341162593    -0.000012403 -0.000025620  0.088192985
  length of vectors
    11.369314685 11.404616054 13.807839516     0.098246714  0.097595161  0.088192990

VASP's OUTCAR for polymorph S839, relaxed in r2SCAN+D3(BJ)
  FREE ENERGIE OF THE ION-ELECTRON SYSTEM (eV)
  ---------------------------------------------------
  free  energy   TOTEN  =      -892.44176692 eV
  energy  without entropy=     -892.44176692  energy(sigma->0) =     -892.44176692
 Edisp (eV)   -4.17010
  in kB      -0.63784    -0.57472    -0.34244    -0.00090     0.17434    -0.00317
  external pressure =       -0.52 kB  Pullay stress =        0.00 kB
 VOLUME and BASIS-vectors are now :
 -----------------------------------------------------------------------------
  energy-cutoff  :      600.00
  volume of cell :     1503.64
      direct lattice vectors                 reciprocal lattice vectors
    11.621920976 -0.001285291 -0.002439702     0.086033979 -0.000056970 -0.049113749
    -0.001395494 12.716590595 -0.017195276     0.000000526  0.078584838 -0.038893404
     5.806786387  5.031382780 10.166079951     0.000020648  0.000132908  0.098288760
  length of vectors
    11.621921303 12.716602297 12.742949517     0.099065681  0.087682802  0.098288852

VASP's OUTCAR for polymorph S839, relaxed in r2SCAN+D4
  FREE ENERGIE OF THE ION-ELECTRON SYSTEM (eV)
  ---------------------------------------------------
  free  energy   TOTEN  =      -891.11779605 eV
  energy  without entropy=     -891.11779605  energy(sigma->0) =     -891.11779605
  Edisp (eV):   -2.80312
  in kB      -0.62710    -0.69622    -0.70885     0.00546     0.02116    -0.00044
  external pressure =       -0.68 kB  Pullay stress =        0.00 kB
 VOLUME and BASIS-vectors are now :
 -----------------------------------------------------------------------------
  energy-cutoff  :      600.00
  volume of cell :     1515.14
      direct lattice vectors                 reciprocal lattice vectors
    11.641535421 -0.001195151 -0.001376468     0.085893542  0.000043670 -0.048926443
    -0.001081232 12.743410773  0.009476241     0.000003486  0.078500688 -0.038676329
     5.816744728  5.033121236 10.216164815     0.000011570 -0.000072809  0.097913373
  length of vectors
    11.641535564 12.743414342 12.788152804     0.098850894  0.087511236  0.097913401

VASP's OUTCAR for polymorph S839, relaxed in r2SCAN+rVV10
  FREE ENERGIE OF THE ION-ELECTRON SYSTEM (eV)
  ---------------------------------------------------
  free  energy   TOTEN  =      -876.26549591 eV
  energy  without entropy=     -876.26549591  energy(sigma->0) =     -876.26549591
  in kB      -0.68965    -0.75305    -0.68070     0.00050    -0.07017     0.00316
  external pressure =       -0.71 kB  Pullay stress =        0.00 kB
 VOLUME and BASIS-vectors are now :
 -----------------------------------------------------------------------------
  energy-cutoff  :      600.00
  volume of cell :     1493.76
      direct lattice vectors                 reciprocal lattice vectors
    11.586388416  0.000024661  0.000172958     0.086307437  0.000029567  0.049206905
    -0.000015173 12.690766598 -0.007598798    -0.000000750  0.078820805  0.039011165
    -5.791863384 -5.029472830 10.161776843    -0.000001470  0.000058940  0.098436321
  length of vectors
    11.586388417 12.690768873 12.731967131     0.099349354  0.087946519  0.098436339

VASP's OUTCAR for polymorph S754, relaxed in r2SCAN+D3(BJ)
  FREE ENERGIE OF THE ION-ELECTRON SYSTEM (eV)
  ---------------------------------------------------
  free  energy   TOTEN  =      -892.50722470 eV
  energy  without entropy=     -892.50722470  energy(sigma->0) =     -892.50722470
 Edisp (eV)   -4.23701
  in kB       0.36720    -0.55056     0.41931    -0.00000    -0.00000    -0.12138
  external pressure =        0.08 kB  Pullay stress =        0.00 kB
 VOLUME and BASIS-vectors are now :
 -----------------------------------------------------------------------------
  energy-cutoff  :      600.00
  volume of cell :     1502.69
      direct lattice vectors                 reciprocal lattice vectors
     0.000000000 11.692706113  0.000000000     0.043830948  0.085523402  0.022428210
    -5.764739958  0.000000000 11.265901920     0.000132232  0.000000000  0.088831084
    11.416160657 -5.846353056 -0.016993875     0.087661896  0.000000000  0.044856420
  length of vectors
    11.692706113 12.655148077 12.826100615     0.098683478  0.088831183  0.098471856

VASP's OUTCAR for polymorph S754, relaxed in r2SCAN+D4
  FREE ENERGIE OF THE ION-ELECTRON SYSTEM (eV)
  ---------------------------------------------------
  free  energy   TOTEN  =      -891.11875642 eV
  energy  without entropy=     -891.11875642  energy(sigma->0) =     -891.11875642
  Edisp (eV):   -2.79850
  in kB      -0.71769    -1.68109    -0.85710     0.00000     0.00000    -0.13094
  external pressure =       -1.09 kB  Pullay stress =        0.00 kB
 VOLUME and BASIS-vectors are now :
 -----------------------------------------------------------------------------
  energy-cutoff  :      600.00
  volume of cell :     1519.19
      direct lattice vectors                 reciprocal lattice vectors
     0.000000000 11.707371200  0.000000000     0.043613880  0.085416272  0.022231053
    -5.769556414  0.000000000 11.318975641    -0.000015853  0.000000000  0.088339136
    11.463191552 -5.853685600  0.002057200     0.087227761  0.000000000  0.044462105
  length of vectors
    11.707371200 12.704605101 12.871301406     0.098449631  0.088339138  0.097905879

VASP's OUTCAR for polymorph S754, relaxed in r2SCAN+rVV10
  FREE ENERGIE OF THE ION-ELECTRON SYSTEM (eV)
  ---------------------------------------------------
  free  energy   TOTEN  =      -876.26480227 eV
  energy  without entropy=     -876.26480227  energy(sigma->0) =     -876.26480227
  in kB      -0.20897    -1.06155    -0.16302    -0.00000    -0.00000    -0.14150
  external pressure =       -0.48 kB  Pullay stress =        0.00 kB
 VOLUME and BASIS-vectors are now :
 -----------------------------------------------------------------------------
  energy-cutoff  :      600.00
  volume of cell :     1489.21
      direct lattice vectors                 reciprocal lattice vectors
    -0.000000000 11.654249630  0.000000000     0.044062171  0.085805610  0.022283812
    -5.694977944  0.000000000 11.260779584     0.000195968 -0.000000000  0.088902906
    11.360266651 -5.827124815 -0.025041352     0.088124343 -0.000000000  0.044567624
  length of vectors
    11.654249630 12.618951249 12.767602322     0.098998212  0.088903122  0.098753091

VASP's OUTCAR for polymorph S228, relaxed in r2SCAN+D3(BJ)
  FREE ENERGIE OF THE ION-ELECTRON SYSTEM (eV)
  ---------------------------------------------------
  free  energy   TOTEN  =      -892.91600873 eV
  energy  without entropy=     -892.91600873  energy(sigma->0) =     -892.91600873
 Edisp (eV)   -4.41840
  in kB      -0.78111    -0.72329    -0.69785    -0.00140     0.02336     0.00460
  external pressure =       -0.73 kB  Pullay stress =        0.00 kB
 VOLUME and BASIS-vectors are now :
 -----------------------------------------------------------------------------
  energy-cutoff  :      600.00
  volume of cell :     1464.79
      direct lattice vectors                 reciprocal lattice vectors
     9.308574744 -0.001205497 -0.002797710     0.107412670 -0.051899655 -0.028081817
     4.593995290  9.499955408  0.014560633     0.000012689  0.105262325 -0.003137473
     4.568370549  0.493118223 16.562611350     0.000018133 -0.000101306  0.060374967
  length of vectors
     9.308575243 10.552447938 17.188172381     0.122554659  0.105309073  0.060375055

VASP's OUTCAR for polymorph S228, relaxed in r2SCAN+D4
  FREE ENERGIE OF THE ION-ELECTRON SYSTEM (eV)
  ---------------------------------------------------
  free  energy   TOTEN  =      -891.46290757 eV
  energy  without entropy=     -891.46290757  energy(sigma->0) =     -891.46290757
  Edisp (eV):   -2.91253
  in kB      -1.19514    -1.22435    -1.14917    -0.00139    -0.06815     0.00899
  external pressure =       -1.19 kB  Pullay stress =        0.00 kB
 VOLUME and BASIS-vectors are now :
 -----------------------------------------------------------------------------
  energy-cutoff  :      600.00
  volume of cell :     1488.76
      direct lattice vectors                 reciprocal lattice vectors
     9.341942168 -0.000140844 -0.000251426     0.107042596 -0.051513707 -0.027858280
     4.611550101  9.565104243  0.032245828     0.000001488  0.104557092 -0.003297784
     4.589336067  0.525474765 16.662381847     0.000001612 -0.000203121  0.060021391
  length of vectors
     9.341942173 10.618787751 17.290838559     0.122015831  0.104609085  0.060021735

VASP's OUTCAR for polymorph S295, relaxed in r2SCAN+D3(BJ)
  FREE ENERGIE OF THE ION-ELECTRON SYSTEM (eV)
  ---------------------------------------------------
  free  energy   TOTEN  =      -892.81864486 eV
  energy  without entropy=     -892.81864486  energy(sigma->0) =     -892.81864486
 Edisp (eV)   -4.33642
  in kB      -0.78643    -0.71881    -0.72324    -0.00261    -0.02893     0.00158
  external pressure =       -0.74 kB  Pullay stress =        0.00 kB
 VOLUME and BASIS-vectors are now :
 -----------------------------------------------------------------------------
  energy-cutoff  :      600.00
  volume of cell :     1469.38
      direct lattice vectors                 reciprocal lattice vectors
     9.242735696 -0.003768828  0.003173552     0.108182853 -0.050930709 -0.030711673
     4.519363537  9.600745459 -0.001795245     0.000041947  0.104139114  0.001504126
     4.586944095 -0.240991866 16.557306688    -0.000020731  0.000021053  0.060402346
  length of vectors
     9.242737010 10.611265870 17.182623140     0.123453123  0.104149984  0.060402353

VASP's OUTCAR for polymorph S295, relaxed in r2SCAN+D4
  FREE ENERGIE OF THE ION-ELECTRON SYSTEM (eV)
  ---------------------------------------------------
  free  energy   TOTEN  =      -891.43800426 eV
  energy  without entropy=     -891.43800426  energy(sigma->0) =     -891.43800426
  Edisp (eV):   -2.90792
  in kB      -1.06835    -1.04673    -1.05374     0.00730     0.00906    -0.00933
  external pressure =       -1.06 kB  Pullay stress =        0.00 kB
 VOLUME and BASIS-vectors are now :
 -----------------------------------------------------------------------------
  energy-cutoff  :      600.00
  volume of cell :     1490.33
      direct lattice vectors                 reciprocal lattice vectors
     9.281508280 -0.007459593  0.005363098     0.107718095 -0.050638771 -0.030605374
     4.534513218  9.648187033 -0.004025733     0.000082385  0.103608335  0.001532090
     4.610168252 -0.249712596 16.639028335    -0.000034700  0.000041389  0.060109899
  length of vectors
     9.281512828 10.660644416 17.267694450     0.122898992  0.103619695  0.060109923

VASP's OUTCAR for polymorph S295, relaxed in r2SCAN+rVV10
  FREE ENERGIE OF THE ION-ELECTRON SYSTEM (eV)
  ---------------------------------------------------
  free  energy   TOTEN  =      -876.61455289 eV
  energy  without entropy=     -876.61455289  energy(sigma->0) =     -876.61455289
  in kB      -0.67221    -0.67046    -0.59803     0.02477     0.03433    -0.01011
  external pressure =       -0.65 kB  Pullay stress =        0.00 kB
 VOLUME and BASIS-vectors are now :
 -----------------------------------------------------------------------------
  energy-cutoff  :      600.00
  volume of cell :     1450.99
      direct lattice vectors                 reciprocal lattice vectors
     9.218099796 -0.006864466 -0.000025168     0.108443948 -0.051291031 -0.030830158
     4.518326832  9.550246798  0.004644633     0.000077950  0.104671715  0.001525931
     4.568832109 -0.243593241 16.475956529     0.000000144 -0.000029586  0.060694026
  length of vectors
     9.218102352 10.565155599 17.099435899     0.123860238  0.104682866  0.060694033
